# A pull to the peak of the stress for F1: K12Mg4Zn3Sn5F36

Its self-consistent runs, the preliminary ones and those for corrections included. Energies and band edges depend on the cutoff and k-points, and different programs and functionals share no zero. A gap that is reported also takes in k-points off these meshes
| Program | Functional | Cutoff (eV) | Cell | Å³/atom | k-points | Energy (eV) | Band edges on its mesh (eV) | Pressure (GPa) | Largest force (eV/Å) |
| --- | --- | --- | --- | --- | --- | --- | --- | --- | --- |
| Our DFT code | r2scan+rvv10 | 500 | K12Mg4Zn3Sn5F36 | 15.334 | 7 | −95575.98437 | 4.0563 7.8084 | −0.001 | 0.0036 |
| Our DFT code | r2scan+rvv10 | 500 | K12Mg4Zn3Sn5F36 | 15.334 | 26 | −95575.98443 | 4.0553 7.8089 | −0.001 | 0.0036 |
| Our DFT code | r2scan+rvv10 | 500 | K12Mg4Zn3Sn5F36 | 15.401 | 13 | −95575.97229 | 4.0284 7.7385 | −0.090 | 0.0015 |
| Our DFT code | r2scan+rvv10 | 500 | K12Mg4Zn3Sn5F36 | 15.555 | 13 | −95575.95457 | 3.9180 7.6486 | −0.482 | 0.0011 |
| Our DFT code | r2scan+rvv10 | 500 | K12Mg4Zn3Sn5F36 | 15.555 | 13 | −95575.95346 | 3.8980 7.6714 | −0.499 | 0.0009 |
| Our DFT code | r2scan+rvv10 | 500 | K12Mg4Zn3Sn5F36 | 15.400 | 13 | −95575.95774 | 4.0240 7.7451 | −0.091 | 0.0021 |
| Our DFT code | r2scan+rvv10 | 500 | K12Mg4Zn3Sn5F36 | 15.400 | 13 | −95575.96501 | 4.0324 7.7376 | −0.103 | 0.0009 |
| Our DFT code | r2scan+rvv10 | 500 | K12Mg4Zn3Sn5F36 | 15.400 | 13 | −95575.96216 | 4.0307 7.7473 | −0.013 | 0.0013 |
| Our DFT code | r2scan+rvv10 | 500 | K12Mg4Zn3Sn5F36 | 15.421 | 13 | −95575.97257 | 4.0132 7.7289 | −0.140 | 0.0017 |
| Our DFT code | r2scan+rvv10 | 500 | K12Mg4Zn3Sn5F36 | 15.674 | 13 | −95575.80623 | 3.9023 7.5076 | −0.462 | 0.0020 |
| Our DFT code | r2scan+rvv10 | 500 | K12Mg4Zn3Sn5F36 | 15.687 | 13 | −95575.80637 | 3.8920 7.5014 | −0.498 | 0.0009 |
| Our DFT code | r2scan+rvv10 | 500 | K12Mg4Zn3Sn5F36 | 16.026 | 13 | −95575.38115 | 3.7491 7.2373 | −0.688 | 0.0011 |
| Our DFT code | r2scan+rvv10 | 500 | K12Mg4Zn3Sn5F36 | 16.028 | 13 | −95575.38944 | 3.7462 7.2288 | −0.699 | 0.0009 |
| Our DFT code | r2scan+rvv10 | 500 | K12Mg4Zn3Sn5F36 | 16.009 | 13 | −95575.39881 | 3.7608 7.1871 | −0.629 | 0.0018 |
| Our DFT code | r2scan+rvv10 | 500 | K12Mg4Zn3Sn5F36 | 16.012 | 13 | −95575.42168 | 3.7554 7.0967 | −0.488 | 0.0012 |
| Our DFT code | r2scan+rvv10 | 500 | K12Mg4Zn3Sn5F36 | 16.009 | 13 | −95575.41129 | 3.7647 7.1519 | −0.387 | 0.0016 |
| Our DFT code | r2scan+rvv10 | 500 | K12Mg4Zn3Sn5F36 | 16.062 | 13 | −95575.43367 | 3.7186 7.0846 | −0.542 | 0.0007 |
| Our DFT code | r2scan+rvv10 | 500 | K12Mg4Zn3Sn5F36 | 16.072 | 13 | −95575.43405 | 3.7099 7.0809 | −0.560 | 0.0013 |
| Our DFT code | r2scan+rvv10 | 500 | K12Mg4Zn3Sn5F36 | 16.402 | 13 | −95574.98652 | 3.5575 7.0997 | −0.347 | 0.0005 |
| Our DFT code | r2scan+rvv10 | 500 | K12Mg4Zn3Sn5F36 | 16.470 | 13 | −95575.03554 | 3.5056 6.9936 | −0.593 | 0.0011 |
| Our DFT code | r2scan+rvv10 | 500 | K12Mg4Zn3Sn5F36 | 16.441 | 13 | −95575.03905 | 3.5206 6.9693 | −0.611 | 0.0006 |
| Our DFT code | r2scan+rvv10 | 500 | K12Mg4Zn3Sn5F36 | 16.437 | 13 | −95575.04059 | 3.5226 6.9794 | −0.600 | 0.0015 |
| Our DFT code | r2scan+rvv10 | 500 | K12Mg4Zn3Sn5F36 | 16.785 | 13 | −95574.66835 | 3.3506 6.9050 | −0.555 | 0.0013 |
| Our DFT code | r2scan+rvv10 | 500 | K12Mg4Zn3Sn5F36 | 16.782 | 13 | −95574.67907 | 3.3412 6.9149 | −0.598 | 0.0005 |
| Our DFT code | r2scan+rvv10 | 500 | K12Mg4Zn3Sn5F36 | 16.734 | 13 | −95574.74431 | 3.3355 6.9440 | −0.811 | 0.0004 |
| Our DFT code | r2scan+rvv10 | 500 | K12Mg4Zn3Sn5F36 | 16.606 | 13 | −95575.08352 | 3.3816 6.8222 | −1.041 | 0.0008 |
| Our DFT code | r2scan+rvv10 | 500 | K12Mg4Zn3Sn5F36 | 16.457 | 13 | −95575.33840 | 3.4176 6.9009 | −1.166 | 0.0015 |
| Our DFT code | r2scan+rvv10 | 500 | K12Mg4Zn3Sn5F36 | 16.127 | 13 | −95575.55909 | 3.6105 7.0989 | −0.862 | 0.0013 |
| Our DFT code | r2scan+rvv10 | 500 | K12Mg4Zn3Sn5F36 | 15.792 | 13 | −95575.62718 | 3.8254 7.2952 | −0.406 | 0.0012 |
| Our DFT code | r2scan+rvv10 | 500 | K12Mg4Zn3Sn5F36 | 15.863 | 13 | −95575.62752 | 3.7853 7.2500 | −0.492 | 0.0008 |
| Our DFT code | r2scan+rvv10 | 500 | K12Mg4Zn3Sn5F36 | 15.856 | 13 | −95575.62837 | 3.7890 7.2540 | −0.479 | 0.0014 |
| Our DFT code | r2scan+rvv10 | 500 | K12Mg4Zn3Sn5F36 | 16.257 | 13 | −95575.23972 | 3.6139 7.0119 | −0.624 | 0.0014 |
| Our DFT code | r2scan+rvv10 | 500 | K12Mg4Zn3Sn5F36 | 16.248 | 13 | −95575.23965 | 3.6223 7.0139 | −0.606 | 0.0015 |
| Our DFT code | r2scan+rvv10 | 500 | K12Mg4Zn3Sn5F36 | 16.198 | 13 | −95575.33750 | 3.6582 7.1538 | −0.599 | 0.0018 |
| Our DFT code | r2scan+rvv10 | 500 | K12Mg4Zn3Sn5F36 | 15.962 | 13 | −95575.59287 | 3.7588 7.2858 | −0.456 | 0.0009 |
| Our DFT code | r2scan+rvv10 | 500 | K12Mg4Zn3Sn5F36 | 15.736 | 13 | −95575.74493 | 3.8674 7.4278 | −0.338 | 0.0011 |
| Our DFT code | r2scan+rvv10 | 500 | K12Mg4Zn3Sn5F36 | 15.653 | 13 | −95575.77366 | 3.9073 7.5185 | −0.436 | 0.0017 |
| Our DFT code | r2scan+rvv10 | 500 | K12Mg4Zn3Sn5F36 | 15.528 | 13 | −95575.71228 | 3.9519 7.6179 | −0.274 | 0.0005 |
| Our DFT code | r2scan+rvv10 | 500 | K12Mg4Zn3Sn5F36 | 15.664 | 13 | −95575.78467 | 3.8984 7.5194 | −0.487 | 0.0004 |
| Our DFT code | r2scan+rvv10 | 500 | K12Mg4Zn3Sn5F36 | 15.654 | 13 | −95575.78723 | 3.9023 7.5268 | −0.465 | 0.0005 |
| Our DFT code | r2scan+rvv10 | 500 | K12Mg4Zn3Sn5F36 | 15.649 | 13 | −95575.78718 | 3.9047 7.5298 | −0.449 | 0.0010 |
| Our DFT code | r2scan+rvv10 | 500 | K12Mg4Zn3Sn5F36 | 16.161 | 13 | −95575.33834 | 3.6660 7.0423 | −0.588 | 0.0016 |
